# A search for the first decomposition for F3-1: YbVPSe2NO13

Its self-consistent runs, the preliminary ones and those for corrections included. Energies and band edges depend on the cutoff and k-points, and different programs and functionals share no zero
| Program | Functional | Cutoff (eV) | Cell | Å³/atom | k-points | Energy (eV) | Pressure (GPa) | Largest force (eV/Å) |
| --- | --- | --- | --- | --- | --- | --- | --- | --- |
| VASP | r2scan+rvv10 (spin) | 500 | Se8O16 | 15.414 | 7 | −223.52324 |  | 0.1769 |
| VASP | r2scan+rvv10 | 600 | Se8O16 | 14.462 | 5 | −223.63395 | 0.028 | 0.0123 |
| VASP | r2scan+rvv10 | 600 | Se8O16 | 14.462 | 12 | −223.63981 | 0.015 | 0.0177 |
| VASP | r2scan+rvv10 (spin) | 500 | V4N12O40 | 12.907 | 5 | −446.52549 |  | 1.1079 |
| VASP | r2scan+rvv10 | 600 | V4N12O40 | 12.231 | 4 | −447.01261 | −0.074 | 0.0337 |
| VASP | r2scan+rvv10 | 600 | V4N12O40 | 12.231 | 15 | −447.01324 | −0.182 | 0.0351 |
| VASP | r2scan+rvv10 (spin) | 500 | Yb2P2O8 | 11.433 | 9 | −170.47755 |  | 0.0409 |
| VASP | r2scan+rvv10 (spin) | 600 | Yb2P2O8 | 11.539 | 13 | −170.53058 | −0.226 | 0.0017 |
| VASP | r2scan+rvv10 | 500 | Yb2P2O8 | 11.539 | 18 | −169.64162 |  | 0.0895 |
| VASP | r2scan+rvv10 (spin) | 500 | Yb2P2O8 | 11.539 | 18 | −170.47937 |  | 0.0200 |
| VASP | r2scan+rvv10 (spin) | 500 | Yb2P2O8 | 11.539 | 18 | −170.44489 |  | 0.0644 |
| VASP | r2scan+rvv10 (spin) | 500 | Yb4P4O16 | 11.539 | 23 | −341.92219 |  | 0.1744 |
| VASP | r2scan+rvv10 (spin) | 500 | Yb2P2O8 | 11.539 | 22 | −170.45830 |  | 0.0554 |
| VASP | r2scan+rvv10 (spin) | 500 | Yb4P4O16 | 11.539 | 18 | −341.31898 |  | 0.2197 |
| VASP | r2scan+rvv10 (spin) | 500 | Yb2P2O8 | 11.539 | 17 | −170.45921 |  | 0.0581 |
| VASP | r2scan+rvv10 (spin) | 500 | Yb4P4O16 | 11.539 | 23 | −341.33328 |  | 0.2199 |
| VASP | r2scan+rvv10 (spin) | 500 | Yb2P2O8 | 11.537 | 18 | −170.88971 |  | 0.8649 |
| VASP | r2scan+rvv10 (spin) | 500 | Yb2P2O8 | 11.539 | 13 | −170.47955 |  | 0.0193 |
| VASP | r2scan+rvv10 (spin) | 500 | Yb2P2O8 | 11.537 | 18 | −170.61667 |  | 0.1319 |
| VASP | r2scan+rvv10 (spin) | 500 | Yb2P2O8 | 11.537 | 18 | −170.62223 |  | 1.0166 |
| VASP | r2scan+rvv10 (spin) | 500 | Yb2P2O8 | 11.537 | 18 | −170.96062 |  | 0.1716 |
| VASP | r2scan+rvv10 (spin) | 600 | Yb2P2O8 | 11.454 | 11 | −170.73038 | 0.022 | 0.0114 |
| VASP | r2scan+rvv10 (spin) | 600 | Yb2P2O8 | 11.454 | 30 | −170.73061 | 0.032 | 0.0116 |
| VASP | r2scan+rvv10 (spin) | 500 | Yb2P2O8 | 11.454 | 18 | −170.92429 |  | 0.4986 |
| VASP | r2scan+rvv10 (spin) | 500 | Yb2P2O8 | 11.454 | 18 | −170.67886 |  | 0.0282 |
| VASP | r2scan+rvv10 (spin) | 500 | Yb4P4O16 | 11.454 | 12 | −341.35345 |  | 0.0280 |
| VASP | r2scan+rvv10 (spin) | 500 | Yb2P2O8 | 11.454 | 17 | −170.68094 |  | 0.0262 |
| VASP | r2scan+rvv10 (spin) | 500 | Yb4P4O16 | 11.454 | 14 | −341.91514 |  | 0.2074 |
| VASP | r2scan+rvv10 (spin) | 600 | Yb4P4O16 | 11.451 | 8 | −342.03064 | 0.131 | 0.0205 |
| VASP | r2scan+rvv10 (spin) | 500 | V8Se8O36 | 13.667 | 5 | −536.33829 |  | 0.9988 |
| VASP | r2scan+rvv10 | 600 | V8Se8O36 | 12.947 | 4 | −536.77499 | 0.012 | 0.0048 |
| VASP | r2scan+rvv10 | 600 | V8Se8O36 | 12.947 | 14 | −536.77583 | 0.014 | 0.0055 |
| VASP | r2scan+rvv10 (spin) | 600 | N1O2 | 650.000 | 1 | −20.46931 | −0.001 | 0.0012 |
| VASP | r2scan+rvv10 (spin) | 600 | N1O2 | 650.000 | 1 | −20.46932 | −0.001 | 0.0010 |
| VASP | r2scan+rvv10 (spin) | 600 | N1O2 | 650.000 | 1 | −20.46930 | −0.001 | 0.0008 |
| VASP | r2scan+rvv10 (spin) | 500 | V8Se12O44 | 13.861 | 4 | −648.14476 |  | 1.1812 |
| VASP | r2scan+rvv10 | 600 | V8Se12O44 | 13.383 | 3 | −648.58981 | 0.015 | 0.0076 |
| VASP | r2scan+rvv10 | 600 | V8Se12O44 | 13.383 | 10 | −648.59367 | −0.032 | 0.0050 |
